# More states and competing phases in DFT: KEr3Te3Br18Cl4

DFT here is VASP in r²SCAN+rVV10.

ErBrCl2, as DFT relaxed it:
C2/m; a 6.719, b 12.034, c 6.394, α 90.0, β 109.0, γ 90.0
Er 4g 0.000 0.168 0.000
Br 4i 0.231 0.000 0.265
Cl 8j 0.254 0.317 0.241
Er has 6 Br/Cl at 2.61–2.76 Å.

The relaxation of ErBrCl2 on the coarser k-mesh, printed by the script:
step   energy/eV  volume/Å³  force/(eV/Å)  pressure/GPa  cycles
   1  -136.11652     287.24        0.0436        -0.942       7
   2  -136.14742    281.514        0.0352          -0.9      10
   3  -136.19191    273.001        0.0312        -0.813      11
   4  -136.23154    264.676          0.04        -0.691      11
   5  -136.26704    255.418        0.0311        -0.497      11
   6  -136.28807    242.075        0.0838        -0.105      12
   7  -136.29267    245.337         0.039        -0.147      12
   8   -136.2933    244.412        0.0082         0.031       8

VASP's OSZICAR for ErBrCl2, on the final 4×4×4 k-mesh:
       N       E                     dE             d eps       ncg     rms          rms(c)
DAV:   1    -0.136298483111E+03   -0.13630E+03   -0.18063E+00  3464   0.110E+01    0.213E+00
DAV:   2    -0.136295085096E+03    0.33980E-02   -0.57527E-02  3544   0.218E+00    0.118E+00
DAV:   3    -0.136293169035E+03    0.19161E-02   -0.17549E-02  3704   0.752E-01    0.443E-01
DAV:   4    -0.136293355543E+03   -0.18651E-03   -0.18421E-03  3520   0.306E-01    0.134E-01
DAV:   5    -0.136293329916E+03    0.25627E-04   -0.21486E-04  3840   0.974E-02    0.442E-02
DAV:   6    -0.136293326960E+03    0.29560E-05   -0.46663E-05  3216   0.367E-02    0.118E-02
DAV:   7    -0.136293325046E+03    0.19140E-05   -0.31958E-06  1856   0.168E-02
   1 F= -.13629333E+03 E0= -.13629333E+03  d E =-.149310E-15

ErBr2Cl, as DFT relaxed it:
P1; a 6.897, b 6.924, c 18.545, α 89.9, β 89.7, γ 60.4
Er 0.116 0.442 0.672
Er 0.443 0.781 0.671
Er 0.782 0.779 0.327
Er 0.119 0.108 0.327
Er 0.443 0.108 0.005
Er 0.105 0.779 0.005
Br 0.777 0.094 0.918
Br 0.435 0.458 0.585
Br 0.814 0.442 0.239
Br 0.776 0.468 0.757
Br 0.106 0.444 0.410
Br 0.432 0.786 0.920
Br 0.448 0.786 0.412
Br 0.412 0.445 0.093
Br 0.794 0.099 0.413
Br 0.783 0.766 0.588
Br 0.122 0.112 0.586
Br 0.121 0.442 0.921
Cl 0.144 0.073 0.082
Cl 0.409 0.111 0.749
Cl 0.452 0.071 0.249
Cl 0.149 0.740 0.749
Cl 0.772 0.817 0.083
Cl 0.078 0.817 0.249
Er has 6 Br/Cl at 2.61–2.77 Å.

The relaxation of ErBr2Cl on the coarser k-mesh, printed by the script:
step   energy/eV  volume/Å³  force/(eV/Å)  pressure/GPa  cycles
   1   -448.4411    786.527        0.0526        -0.371      10
   2  -448.45412     770.89        0.0565        -0.095      10
   3  -448.48103    770.244          0.02         0.027      11

VASP's OSZICAR for ErBr2Cl, on the final 4×4×2 k-mesh:
       N       E                     dE             d eps       ncg     rms          rms(c)
DAV:   1    -0.448704634155E+03   -0.44870E+03   -0.63499E+00  8552   0.161E+01    0.395E+00
DAV:   2    -0.448539543979E+03    0.16509E+00   -0.50515E-01  8576   0.496E+00    0.192E+00
DAV:   3    -0.448520677732E+03    0.18866E-01   -0.25590E-01  8712   0.186E+00    0.153E+00
DAV:   4    -0.448524215006E+03   -0.35373E-02   -0.26694E-02  7992   0.118E+00    0.201E+00
DAV:   5    -0.448521589350E+03    0.26257E-02   -0.22726E-02  9096   0.725E-01    0.977E-01
DAV:   6    -0.448521195684E+03    0.39367E-03   -0.44062E-03  8464   0.282E-01    0.663E-01
DAV:   7    -0.448520982617E+03    0.21307E-03   -0.34728E-04  8232   0.135E-01    0.605E-01
DAV:   8    -0.448520797654E+03    0.18496E-03   -0.36465E-04  7728   0.595E-02    0.442E-01
DAV:   9    -0.448520776810E+03    0.20844E-04   -0.48092E-05  5256   0.427E-02    0.342E-01
DAV:  10    -0.448520751456E+03    0.25354E-04   -0.10432E-04  6536   0.408E-02    0.205E-01
DAV:  11    -0.448520748487E+03    0.29687E-05   -0.21447E-05  4120   0.398E-02
   1 F= -.44852075E+03 E0= -.44852075E+03  d E =-.569329E-15

ErCl3, as DFT relaxed it:
R-3c; a 6.409, b 6.409, c 17.951, α 90.0, β 90.0, γ 120.0
Er 6b 0.667 0.333 0.333
Cl 18e 0.667 0.667 0.417
Er has 6 Cl at 2.61 Å.

The relaxation of ErCl3 on the coarser k-mesh, printed by the script:
step   energy/eV  volume/Å³  force/(eV/Å)  pressure/GPa  cycles
   1  -122.95508    224.338        0.1209        -0.107       8
   2  -122.98244    219.876         0.119         0.154       9
   3  -122.99905    208.079        0.1032         0.098       9
   4  -123.01413    214.339        0.0193         0.011      12
   5  -123.01583    212.875        0.0056         0.077      10

VASP's OSZICAR for ErCl3, on the final 5×5×4 k-mesh:
       N       E                     dE             d eps       ncg     rms          rms(c)
DAV:   1    -0.123012014583E+03   -0.12301E+03   -0.16328E+00  4832   0.113E+01    0.229E+00
DAV:   2    -0.123015719745E+03   -0.37052E-02   -0.46032E-02  4824   0.188E+00    0.137E+00
DAV:   3    -0.123015905858E+03   -0.18611E-03   -0.66424E-03  4936   0.623E-01    0.328E-01
DAV:   4    -0.123015938675E+03   -0.32817E-04   -0.66378E-04  5152   0.199E-01    0.756E-02
DAV:   5    -0.123015917057E+03    0.21618E-04   -0.11827E-04  5504   0.717E-02    0.277E-02
DAV:   6    -0.123015920965E+03   -0.39075E-05   -0.76337E-06  3472   0.188E-02    0.128E-02
DAV:   7    -0.123015920634E+03    0.33118E-06   -0.11140E-06  2472   0.160E-02
   1 F= -.12301592E+03 E0= -.12301592E+03  d E =-.927183E-18

K2ErCl5, as DFT relaxed it:
Pnma; a 12.405, b 8.462, c 7.804, α 90.0, β 90.0, γ 90.0
K 8d 0.171 0.507 0.437
Er 4c 0.495 0.250 0.424
Cl 4c 0.201 0.250 0.153
Cl 4c 0.319 0.250 0.614
Cl 4c 0.491 0.250 0.081
Cl 8d 0.429 0.955 0.332
K has 9 Cl at 3.08–3.67 Å; Er has 7 Cl at 2.63–2.75 Å.

The relaxation of K2ErCl5 on the coarser k-mesh, printed by the script:
step   energy/eV  volume/Å³  force/(eV/Å)  pressure/GPa  cycles
   1  -396.07532    859.941         0.221        -0.422       8
   2  -396.16684    842.851        0.2281         0.002      13
   3  -396.27758    819.428        0.0437         0.147      14
   4  -396.27957     819.19        0.0061         0.041      11

VASP's OSZICAR for K2ErCl5, on the final 3×3×2 k-mesh:
       N       E                     dE             d eps       ncg     rms          rms(c)
DAV:   1    -0.396305651098E+03   -0.39631E+03   -0.62473E+00  4290   0.140E+01    0.442E+00
DAV:   2    -0.396296501903E+03    0.91492E-02   -0.38200E-01  5280   0.369E+00    0.314E+00
DAV:   3    -0.396294985992E+03    0.15159E-02   -0.60087E-02  5010   0.109E+00    0.103E+00
DAV:   4    -0.396296063209E+03   -0.10772E-02   -0.10229E-02  4905   0.369E-01    0.490E-01
DAV:   5    -0.396295799598E+03    0.26361E-03   -0.16998E-03  4890   0.169E-01    0.152E-01
DAV:   6    -0.396295858170E+03   -0.58572E-04   -0.51269E-04  4380   0.730E-02    0.465E-02
DAV:   7    -0.396295854381E+03    0.37893E-05   -0.26578E-05  2625   0.341E-02
   1 F= -.39629585E+03 E0= -.39629585E+03  d E =-.723980E-27

KEr2Br3Cl4, as DFT relaxed it:
P1; a 6.842, b 12.735, c 13.262, α 77.8, β 85.1, γ 89.6
K 0.743 0.176 0.459
K 0.218 0.759 0.040
K 0.782 0.240 0.965
K 0.256 0.809 0.537
Er 0.204 0.404 0.247
Er 0.778 0.899 0.252
Er 0.692 0.593 0.261
Er 0.275 0.098 0.238
Er 0.302 0.405 0.737
Er 0.716 0.899 0.759
Er 0.802 0.597 0.750
Er 0.221 0.101 0.747
Br 0.951 0.238 0.197
Br 0.008 0.714 0.312
Br 0.256 0.214 0.404
Br 0.729 0.782 0.093
Br 0.883 0.426 0.391
Br 0.982 0.286 0.695
Br 0.046 0.764 0.799
Br 0.281 0.213 0.906
Br 0.754 0.788 0.591
Br 0.598 0.525 0.604
Br 0.048 0.474 0.888
Br 0.896 0.016 0.884
Cl 0.444 0.285 0.149
Cl 0.512 0.748 0.339
Cl 0.393 0.483 0.377
Cl 0.576 0.037 0.121
Cl 0.456 0.548 0.126
Cl 0.525 0.996 0.369
Cl 0.094 0.982 0.128
Cl 0.967 0.532 0.132
Cl 0.010 0.976 0.374
Cl 0.478 0.252 0.653
Cl 0.551 0.711 0.845
Cl 0.561 0.445 0.863
Cl 0.466 0.000 0.628
Cl 0.413 0.956 0.877
Cl 0.982 0.027 0.627
Cl 0.108 0.566 0.623
K has 9 or 10 Br/Cl at 3.12–3.96 Å; Er has 7 Br/Cl at 2.61–2.95 Å.

The relaxation of KEr2Br3Cl4 on the coarser k-mesh, printed by the script:
step   energy/eV  volume/Å³  force/(eV/Å)  pressure/GPa  cycles
   1  -646.71231   1132.606        0.0889        -0.145       8
   2  -646.70605   1112.281        0.0889         0.254      11
   3  -646.72709   1125.196        0.0069         0.041      12

VASP's OSZICAR for KEr2Br3Cl4, on the final 4×2×2 k-mesh:
       N       E                     dE             d eps       ncg     rms          rms(c)
DAV:   1    -0.646792198374E+03   -0.64679E+03   -0.82336E+00  7808   0.130E+01    0.375E+00
DAV:   2    -0.646813772846E+03   -0.21574E-01   -0.65245E-01  9256   0.496E+00    0.238E+00
DAV:   3    -0.646806670416E+03    0.71024E-02   -0.10599E-01  9408   0.134E+00    0.112E+00
DAV:   4    -0.646809379941E+03   -0.27095E-02   -0.16056E-02  9504   0.702E-01    0.492E-01
DAV:   5    -0.646809133265E+03    0.24668E-03   -0.31169E-03  9408   0.239E-01    0.120E-01
DAV:   6    -0.646809166507E+03   -0.33242E-04   -0.55085E-04  8592   0.128E-01    0.593E-02
DAV:   7    -0.646809167825E+03   -0.13177E-05   -0.52146E-05  4968   0.411E-02
   1 F= -.64680917E+03 E0= -.64680917E+03  d E =-.401483E-23

ErTeBr5Cl2, as DFT relaxed it:
P1; a 6.759, b 7.310, c 13.161, α 99.6, β 90.9, γ 115.9
Er 0.298 0.077 0.085
Er 0.709 0.921 0.918
Te 0.643 0.785 0.300
Te 0.349 0.215 0.694
Br 0.436 0.714 0.454
Br 0.556 0.292 0.540
Br 0.264 0.423 0.178
Br 0.728 0.569 0.823
Br 0.286 0.717 0.968
Br 0.144 0.426 0.672
Br 0.043 0.867 0.604
Br 0.951 0.130 0.389
Br 0.610 0.990 0.734
Br 0.846 0.574 0.320
Cl 0.138 0.139 0.910
Cl 0.392 0.006 0.256
Cl 0.866 0.857 0.091
Cl 0.694 0.250 0.029
Er has 6 Br/Cl at 2.53–2.79 Å; Te has 4 or 5 Br at 2.48–2.98 Å.

The relaxation of ErTeBr5Cl2 on the coarser k-mesh, printed by the script:
step   energy/eV  volume/Å³  force/(eV/Å)  pressure/GPa  cycles
   1  -294.82301    571.297         0.382         0.539      15
   2  -294.81995     582.79        0.3836         0.285      10
   3  -294.86211    573.837        0.0518         0.076       9
   4   -294.8627    573.882        0.0082         0.036      10

VASP's OSZICAR for ErTeBr5Cl2, on the final 4×4×2 k-mesh:
       N       E                     dE             d eps       ncg     rms          rms(c)
DAV:   1    -0.294933051522E+03   -0.29493E+03   -0.30735E+00  6152   0.109E+01    0.463E+00
DAV:   2    -0.294864427937E+03    0.68624E-01   -0.31390E-01  4560   0.275E+00    0.487E+00
DAV:   3    -0.294866782956E+03   -0.23550E-02   -0.72202E-02  5896   0.966E-01    0.378E+00
DAV:   4    -0.294865600201E+03    0.11828E-02   -0.10130E-02  5768   0.519E-01    0.181E+00
DAV:   5    -0.294862538669E+03    0.30615E-02   -0.13030E-02  6072   0.491E-01    0.504E-01
DAV:   6    -0.294862871984E+03   -0.33331E-03   -0.44950E-03  4696   0.219E-01    0.384E-01
DAV:   7    -0.294862873396E+03   -0.14112E-05   -0.25058E-04  6400   0.959E-02    0.349E-01
DAV:   8    -0.294862712625E+03    0.16077E-03   -0.10028E-04  4688   0.370E-02    0.396E-01
DAV:   9    -0.294862551163E+03    0.16146E-03   -0.15470E-03  5136   0.135E-01    0.409E-01
DAV:  10    -0.294862527783E+03    0.23380E-04   -0.27182E-04  5032   0.653E-02    0.243E-01
DAV:  11    -0.294862525324E+03    0.24593E-05   -0.37699E-05  4728   0.240E-02
   1 F= -.29486253E+03 E0= -.29486253E+03  d E =-.605192E-24

Er2TeBr7Cl3, as DFT relaxed it:
P1; a 6.868, b 7.240, c 9.828, α 105.5, β 93.5, γ 116.1
Er 0.709 0.802 0.205
Er 0.423 0.203 0.203
Te 0.164 0.498 0.572
Br 0.552 0.392 0.989
Br 0.988 0.971 0.029
Br 0.155 0.077 0.404
Br 0.281 0.542 0.273
Br 0.190 0.862 0.694
Br 0.559 0.623 0.671
Br 0.005 0.331 0.759
Cl 0.667 0.114 0.386
Cl 0.441 0.865 0.039
Cl 0.783 0.571 0.348
Er has 7 Br/Cl at 2.60–3.00 Å; Te has 3 Br at 2.48–2.51 Å.

The relaxation of Er2TeBr7Cl3 on the coarser k-mesh, printed by the script:
step   energy/eV  volume/Å³  force/(eV/Å)  pressure/GPa  cycles
   1  -221.87225    413.385        0.4786         0.325      11
   2  -221.86591    421.701        0.4746         0.036      10
   3  -221.89929    413.353        0.0631         0.074       9
   4  -221.90001    413.695        0.0119         0.034      10

VASP's OSZICAR for Er2TeBr7Cl3, on the final 4×4×3 k-mesh:
       N       E                     dE             d eps       ncg     rms          rms(c)
DAV:   1    -0.222075396370E+03   -0.22208E+03   -0.29204E+00  6040   0.137E+01    0.352E+00
DAV:   2    -0.221914242813E+03    0.16115E+00   -0.40637E-01  4712   0.348E+00    0.461E+00
DAV:   3    -0.221912349999E+03    0.18928E-02   -0.62963E-02  5392   0.119E+00    0.350E+00
DAV:   4    -0.221902957874E+03    0.93921E-02   -0.13858E-02  6088   0.599E-01    0.192E+00
DAV:   5    -0.221900238284E+03    0.27196E-02   -0.16912E-02  5512   0.547E-01    0.470E-01
DAV:   6    -0.221900336702E+03   -0.98418E-04   -0.26389E-03  4584   0.239E-01    0.289E-01
DAV:   7    -0.221900281899E+03    0.54803E-04   -0.55012E-04  6288   0.140E-01    0.142E-01
DAV:   8    -0.221900299884E+03   -0.17985E-04   -0.23800E-04  5296   0.640E-02    0.981E-02
DAV:   9    -0.221900287504E+03    0.12380E-04   -0.34823E-05  4944   0.344E-02    0.389E-02
DAV:  10    -0.221900284792E+03    0.27122E-05   -0.13143E-05  2920   0.205E-02
   1 F= -.22190028E+03 E0= -.22190028E+03  d E =-.263251E-26

KEr3TeBr10Cl4, as DFT relaxed it:
P1; a 7.308, b 7.562, c 12.099, α 97.4, β 92.9, γ 109.1
K 0.649 0.485 0.590
Er 0.845 0.927 0.056
Er 0.106 0.796 0.319
Er 0.476 0.357 0.183
Te 0.019 0.152 0.686
Br 0.847 0.981 0.288
Br 0.838 0.847 0.831
Br 0.379 0.266 0.786
Br 0.090 0.823 0.545
Br 0.376 0.608 0.339
Br 0.941 0.411 0.809
Br 0.585 0.117 0.031
Br 0.105 0.737 0.089
Br 0.142 0.355 0.535
Br 0.658 0.031 0.577
Cl 0.132 0.247 0.077
Cl 0.817 0.472 0.302
Cl 0.560 0.609 0.050
Cl 0.391 0.117 0.328
K has 8 Br/Cl at 3.41–3.91 Å; Er has 6 Br/Cl at 2.59–2.80 Å; Te has 5 Br at 2.54–3.04 Å.

The relaxation of KEr3TeBr10Cl4 on the coarser k-mesh, printed by the script:
step   energy/eV  volume/Å³  force/(eV/Å)  pressure/GPa  cycles
   1  -321.91672    623.596        0.4769         0.183      12
   2  -321.90613    636.142        0.4744        -0.133      10
   3  -321.94919    624.299        0.0723         0.045      10
   4  -321.95038    623.739        0.0148         0.029      13

VASP's OSZICAR for KEr3TeBr10Cl4, on the final 4×4×2 k-mesh:
       N       E                     dE             d eps       ncg     rms          rms(c)
DAV:   1    -0.321959905503E+03   -0.32196E+03   -0.35595E+00  6352   0.126E+01    0.356E+00
DAV:   2    -0.321959172681E+03    0.73282E-03   -0.33566E-01  7456   0.402E+00    0.361E+00
DAV:   3    -0.321956327778E+03    0.28449E-02   -0.26763E-02  7104   0.936E-01    0.285E+00
DAV:   4    -0.321950438956E+03    0.58888E-02   -0.15976E-02  7184   0.741E-01    0.475E-01
DAV:   5    -0.321951408712E+03   -0.96976E-03   -0.16188E-02  6792   0.451E-01    0.253E-01
DAV:   6    -0.321951201096E+03    0.20762E-03   -0.95589E-04  7232   0.201E-01    0.235E-01
DAV:   7    -0.321950973286E+03    0.22781E-03   -0.47601E-04  6344   0.792E-02    0.108E-01
DAV:   8    -0.321950921860E+03    0.51426E-04   -0.38809E-04  6840   0.724E-02    0.574E-02
DAV:   9    -0.321950901051E+03    0.20809E-04   -0.58347E-05  5744   0.451E-02    0.352E-02
DAV:  10    -0.321950884513E+03    0.16538E-04   -0.62950E-05  5872   0.390E-02    0.114E-02
DAV:  11    -0.321950884721E+03   -0.20825E-06   -0.48118E-05  5376   0.328E-02
   1 F= -.32195088E+03 E0= -.32195088E+03  d E =-.192030E-26

KTeBr5, as DFT relaxed it:
C2/m; a 11.319, b 11.706, c 7.457, α 90.0, β 109.8, γ 90.0
K 4h 0.500 0.262 0.500
Te 4i 0.314 0.000 0.819
Br 4i 0.445 0.000 0.240
Br 8j 0.682 0.230 0.202
Br 4i 0.191 0.000 0.458
Br 4i 0.107 0.000 0.893
K has 10 Br at 3.52–3.93 Å; Te has 6 Br at 2.58–2.98 Å.

The relaxation of KTeBr5 on the coarser k-mesh, printed by the script:
step   energy/eV  volume/Å³  force/(eV/Å)  pressure/GPa  cycles
   1  -209.64249    453.618        0.3417         0.998      11
   2  -209.65572     462.75        0.3385          0.67      11
   3  -209.68719    464.781        0.0394          0.05      10
   4  -209.68774    464.788        0.0042         0.013      12

VASP's OSZICAR for KTeBr5, on the final 4×3×3 k-mesh:
       N       E                     dE             d eps       ncg     rms          rms(c)
DAV:   1    -0.210123300111E+03   -0.21012E+03   -0.29238E+00  2044   0.843E+00    0.224E+00
DAV:   2    -0.209688273171E+03    0.43503E+00   -0.81011E-01  2760   0.477E+00    0.756E+00
DAV:   3    -0.209704172403E+03   -0.15899E-01   -0.11470E-01  2536   0.125E+00    0.609E+00
DAV:   4    -0.209698149751E+03    0.60227E-02   -0.11885E-02  3056   0.501E-01    0.315E+00
DAV:   5    -0.209695040070E+03    0.31097E-02   -0.76869E-03  2368   0.307E-01    0.110E+00
DAV:   6    -0.209694831197E+03    0.20887E-03   -0.31342E-03  2914   0.204E-01    0.400E-01
DAV:   7    -0.209694845592E+03   -0.14396E-04   -0.38660E-04  2640   0.695E-02    0.213E-01
DAV:   8    -0.209694845332E+03    0.26066E-06   -0.58837E-05  2796   0.361E-02    0.829E-02
DAV:   9    -0.209694848241E+03   -0.29092E-05   -0.19010E-05  2160   0.176E-02
   1 F= -.20969485E+03 E0= -.20969485E+03  d E =-.176005E-18

KTe2Br9, as DFT relaxed it:
P-1; a 7.350, b 10.069, c 11.797, α 113.7, β 90.6, γ 96.3
K 2i 0.138 0.232 0.391
Te 2i 0.324 0.622 0.797
Te 2i 0.239 0.762 0.254
Br 2i 0.549 0.053 0.793
Br 2i 0.026 0.535 0.329
Br 2i 0.235 0.943 0.486
Br 2i 0.377 0.659 0.594
Br 2i 0.050 0.150 0.803
Br 2i 0.746 0.447 0.992
Br 2i 0.349 0.256 0.116
Br 2i 0.566 0.666 0.325
Br 2i 0.167 0.860 0.890
K has 12 Br at 3.51–4.16 Å; Te has 5 or 6 Br at 2.53–2.92 Å.

The relaxation of KTe2Br9 on the coarser k-mesh, printed by the script:
step   energy/eV  volume/Å³  force/(eV/Å)  pressure/GPa  cycles
   1  -368.57471      770.5        0.3555         1.158      17
   2  -368.59934     786.01        0.3211         0.796      12
   3   -368.6623    788.184        0.0436         0.143      10
   4  -368.66412    793.065        0.0103        -0.012      12

VASP's OSZICAR for KTe2Br9, on the final 3×3×2 k-mesh:
       N       E                     dE             d eps       ncg     rms          rms(c)
DAV:   1    -0.369461526574E+03   -0.36946E+03   -0.49096E+00  2320   0.969E+00    0.393E+00
DAV:   2    -0.368751260271E+03    0.71027E+00   -0.18650E+00  3112   0.586E+00    0.924E+00
DAV:   3    -0.368774230709E+03   -0.22970E-01   -0.24006E-01  2948   0.153E+00    0.103E+01
DAV:   4    -0.368684257093E+03    0.89974E-01   -0.92249E-02  3600   0.123E+00    0.112E+01
DAV:   5    -0.368725960293E+03   -0.41703E-01   -0.44653E-01  2872   0.220E+00    0.180E+01
DAV:   6    -0.368716051697E+03    0.99086E-02   -0.16613E-01  3076   0.133E+00    0.132E+01
DAV:   7    -0.368664388721E+03    0.51663E-01   -0.19499E-01  2768   0.148E+00    0.294E+00
DAV:   8    -0.368701181604E+03   -0.36793E-01   -0.28548E-01  3140   0.158E+00    0.676E+00
DAV:   9    -0.368696676638E+03    0.45050E-02   -0.51272E-02  2916   0.598E-01    0.815E+00
DAV:  10    -0.368695247650E+03    0.14290E-02   -0.25724E-03  3512   0.189E-01    0.855E+00
DAV:  11    -0.368687258930E+03    0.79887E-02   -0.57051E-03  2524   0.281E-01    0.662E+00
DAV:  12    -0.368666901308E+03    0.20358E-01   -0.78398E-02  2504   0.996E-01    0.767E-01
DAV:  13    -0.368672021708E+03   -0.51204E-02   -0.51283E-02  3420   0.622E-01    0.864E-01
DAV:  14    -0.368671831998E+03    0.18971E-03   -0.30390E-03  2848   0.201E-01    0.159E+00
DAV:  15    -0.368671975270E+03   -0.14327E-03   -0.40461E-04  3240   0.680E-02    0.151E+00
DAV:  16    -0.368672183354E+03   -0.20808E-03   -0.66202E-04  2640   0.990E-02    0.816E-01
DAV:  17    -0.368672389674E+03   -0.20632E-03   -0.89797E-04  3280   0.107E-01    0.239E-01
DAV:  18    -0.368672129260E+03    0.26041E-03   -0.21589E-04  2992   0.462E-02    0.217E-01
DAV:  19    -0.368671937807E+03    0.19145E-03   -0.21721E-04  2832   0.422E-02    0.169E-01
DAV:  20    -0.368671890341E+03    0.47466E-04   -0.17139E-04  3104   0.380E-02    0.584E-02
DAV:  21    -0.368671868026E+03    0.22315E-04   -0.87555E-05  3032   0.238E-02    0.499E-02
DAV:  22    -0.368671867091E+03    0.93490E-06   -0.16211E-05  1792   0.127E-02
   1 F= -.36867187E+03 E0= -.36867187E+03  d E =-.403315E-31

KEr3Te2Br15Cl3, as DFT relaxed it:
P1; a 6.929, b 7.360, c 16.112, α 94.4, β 100.7, γ 90.7
K 0.078 0.761 0.732
Er 0.289 0.971 0.054
Er 0.391 0.728 0.267
Er 0.734 0.079 0.938
Te 0.939 0.579 0.385
Te 0.598 0.250 0.686
Br 0.695 0.541 0.216
Br 0.978 0.171 0.093
Br 0.516 0.048 0.213
Br 0.109 0.913 0.334
Br 0.363 0.130 0.553
Br 0.639 0.790 0.427
Br 0.162 0.636 0.531
Br 0.238 0.409 0.318
Br 0.797 0.285 0.420
Br 0.676 0.549 0.625
Br 0.305 0.393 0.756
Br 0.858 0.360 0.860
Br 0.892 0.081 0.627
Br 0.544 0.924 0.781
Br 0.434 0.272 0.992
Cl 0.572 0.802 0.998
Cl 0.182 0.675 0.116
Cl 0.035 0.871 0.916
K has 6 Br/Cl at 3.08–3.46 Å; Er has 6 Br/Cl at 2.59–2.82 Å; Te has 5 or 6 Br at 2.52–3.00 Å.

The relaxation of KEr3Te2Br15Cl3 on the coarser k-mesh, printed by the script:
step   energy/eV  volume/Å³  force/(eV/Å)  pressure/GPa  cycles
   1  -408.09779    799.215        0.3902         0.379      44
   2  -408.09349    815.302        0.3858         0.114      10
   3  -408.15035    804.665        0.0566          0.04      10
   4   -408.1514     804.78        0.0077         0.021      11

VASP's OSZICAR for KEr3Te2Br15Cl3, on the final 4×3×2 k-mesh:
       N       E                     dE             d eps       ncg     rms          rms(c)
DAV:   1    -0.408229518061E+03   -0.40823E+03   -0.38241E+00  5250   0.101E+01    0.427E+00
DAV:   2    -0.408171980954E+03    0.57537E-01   -0.48846E-01  6060   0.375E+00    0.627E+00
DAV:   3    -0.408195325414E+03   -0.23344E-01   -0.35862E-02  5680   0.951E-01    0.776E+00
DAV:   4    -0.408158111136E+03    0.37214E-01   -0.57623E-02  5540   0.154E+00    0.874E-01
DAV:   5    -0.408162715646E+03   -0.46045E-02   -0.49623E-02  5290   0.589E-01    0.817E-01
DAV:   6    -0.408163256496E+03   -0.54085E-03   -0.28130E-03  6300   0.266E-01    0.983E-01
DAV:   7    -0.408161401189E+03    0.18553E-02   -0.25363E-03  6240   0.209E-01    0.455E-01
DAV:   8    -0.408161392901E+03    0.82880E-05   -0.43814E-03  5740   0.194E-01    0.225E-01
DAV:   9    -0.408161216182E+03    0.17672E-03   -0.62362E-04  6130   0.123E-01    0.117E-01
DAV:  10    -0.408161211809E+03    0.43736E-05   -0.29040E-04  5260   0.493E-02    0.854E-02
DAV:  11    -0.408161213798E+03   -0.19893E-05   -0.25112E-05  4070   0.391E-02
   1 F= -.40816121E+03 E0= -.40816121E+03  d E =-.676806E-16
